# Carrier masses and polarons: Mn2Si3S9O, polymorph F2

The nominal charges in Mn2Si3S9O are Mn +4, Si +4, S -2 and O -2.

Band edges (VASP, r²SCAN+U without spin–orbit coupling; interpolated by BoltzTraP2)
| State | Share that it stands for at 300 K | k-points | Valence top (eV) | Conduction bottom (eV) | Gap (eV) | Fit's miss at held-out points (meV) |
| --- | --- | --- | --- | --- | --- | --- |
| F2-1 | 1.00 | 306 | 3.082 | 5.322 | 2.239 | 0.2 |

Spins
U − J is 1.8 eV on Mn d, as fixed by matching HSE06's moment in this compound. The moments were started opposed, as in the lowest of the calculated orders that fit this cell, and the cell ended with 0.0 μB. That state is kept at every temperature.

Effective masses at 300 K and a net doping of 10¹⁷ per cm³, in mₑ (BoltzTraP2; the conductivity mass is the harmonic mean of three perpendicular axes; k and [u v w], a lattice direction within 8°, refer to the cell that was run, which may be oblique and unlike the conventional one, and directions in round brackets are Cartesian in its frame; ± is the largest change with a tenth of the k-points left out)
| State | Carriers | Edge at k | Valleys there, with spin | Band's width (eV) | Conductivity mass | Lightest | Heaviest | Density-of-states mass |
| --- | --- | --- | --- | --- | --- | --- | --- | --- |
| F2-1 | holes | (0.333, 0, 0.375), in a valley that is flat to 7 meV as far as (0.5, 0, 0) | 1 | 0.39 | 1.57 ± 0.01 | 0.56 along [0 1 0] | over 30 along (−0.01, 0.00, 1.00) | 3.1 |
| F2-1 | electrons | (0, 0.5, 0.5) | 1 | 0.47 | 1.68 ± 0.01 | 0.57 along [1 0 0] | over 30 along [0 0 1] | 3.1 |

Polarons at 300 K (Feynman's model, with the calculated permittivities and phonons; 1/ε∞ − 1/ε₀ is worked out along x, y and z and then averaged, so it can differ from what other averages of the same tensors give; α goes as the root of the mass, here the conductivity mass above; no binding or mobility where the radius is under 5 Å)
| State | Carriers | Mass (mₑ) | 1/ε∞ − 1/ε₀ | Phonon (meV) | Coupling α | Binding at 0 K (meV) | Radius (Å) | Mobility (cm²/(V s)) |
| --- | --- | --- | --- | --- | --- | --- | --- | --- |
| F2-1 | holes | 1.57 | 0.0923 | 29.5 | 2.49 | 76 | 8.9 | 5.8 |
| F2-1 | electrons | 1.68 | 0.0923 | 29.5 | 2.57 | 79 | 8.4 | 5.2 |

The undoped crystal, with the gap for atoms at rest as these bands have it
| State | T (K) | Gap (eV) | N_c (per cm³) | N_v (per cm³) | Carriers of each kind (per cm³) |
| --- | --- | --- | --- | --- | --- |
| F2-1 | 300 | 2.24 | 1.4×10²⁰ | 1.3×10²⁰ | 21 |
| F2-1 | 600 | 2.24 | 2.8×10²⁰ | 2.5×10²⁰ | 1.0×10¹¹ |
| F2-1 | 900 | 2.24 | 4.3×10²⁰ | 3.7×10²⁰ | 2.2×10¹⁴ |

Dopants as hydrogen atoms in a round band (no level where the radius is under 5 Å), and the doped crystal at 300 K with one time between collisions (none for a conductivity mass over 3)
| State | Carriers | Its radius (Å) | Mean plasma energy, screened by ε∞, at 10²⁰ per cm³ (eV) |
| --- | --- | --- | --- |
| F2-1 | holes | 2.3 | 0.14 |
| F2-1 | electrons | 2.1 | 0.14 |

No mobility from the Boltzmann equation
For holes and electrons: Moments that heat has disordered would scatter the carriers and change their bands, which this calculation leaves out.

Wall time and hardware
VASP, r²SCAN+U, the density and the bands at 306 k-points, with their fit; 30 atoms; 13150 s on 16 CPUs (AMD EPYC)
BoltzTraP2, four fits of the bands with their transport sums; 30 atoms; 15 s on 4 CPUs (AMD EPYC)
BoltzTraP2, one fit with the sums for the Hall factor; 30 atoms; 11 s on 16 CPUs (Intel Xeon)
